# The study of a defect for F1-1: Si3SnGeO9

Its self-consistent runs, the preliminary ones and those for corrections included. Energies and band edges depend on the cutoff and k-points, and different programs and functionals share no zero. A gap that is reported also takes in k-points off these meshes
| Program | Functional | Cutoff (eV) | Cell | Å³/atom | k-points | Energy (eV) | Band edges on its mesh (eV) | Pressure (GPa) | Largest force (eV/Å) |
| --- | --- | --- | --- | --- | --- | --- | --- | --- | --- |
| Our DFT code | r2scan+rvv10 | 500 | Sn4Ge4Si12O36 | 14.119 | 8 | −69521.21253 | 4.3184 7.5387 | −0.338 | 0.1884 |
| Our DFT code | r2scan+rvv10 | 500 | Sn4Ge4Si12O36 | 14.158 | 8 | −69521.22304 | 4.2918 7.5462 | 0.013 | 0.0098 |
| Our DFT code | r2scan+rvv10 | 500 | Sn4Ge4Si12O36 | 14.158 | 29 | −69521.22292 | 4.2901 7.5462 | 0.013 | 0.0099 |
| Our DFT code | r2scan (the frozen core as stored) | 500 | Sn4Ge4Si12O36 | 14.158 | 8 | −69550.19086 | 4.3028 7.6077 | 0.606 | 0.0863 |
| Our DFT code | r2scan (the frozen core as stored) | 500 | Sn4Ge4Si12O36 | 14.158 | 29 | −69550.19074 | 4.3010 7.6077 | 0.606 | 0.0863 |
| Our DFT code | r2scan (the frozen core as stored) | 500 | Sn4Ge4Si12O36 | 14.158 | 29 | −69550.19074 | 4.3010 7.6077 |  |  |
| Our DFT code | hse06 (the frozen core as stored) | 500 | Sn4Ge4Si12O36 | 14.158 | 4 | −69395.18023 | 3.8772 7.9381 |  |  |
| Our DFT code | r2scan (the frozen core as stored) | 500 | Sn4Ge4Si12O36 | 14.158 | 16 | −69550.19080 | 4.3031 7.6077 | 0.606 | 0.0863 |
| VASP | r2scan | 420 | Sn4Ge4Si12O36 | 14.158 | 16 | −614.78420 |  | −0.043 | 0.5990 |
| VASP | r2scan+rvv10 | 420 | Sn4Ge4Si12O36 | 14.158 | 16 | −604.52891 |  | −0.750 | 0.6163 |
| Our DFT code | r2scan | 500 | Sn4Ge4Si12O36 | 14.158 | 8 | −69550.15373 | 4.3079 7.6118 | 0.783 | 0.0466 |
| Our DFT code | r2scan | 500 | Sn4Ge4Si12O36 | 14.158 | 29 | −69550.15361 | 4.3062 7.6118 | 0.783 | 0.0466 |
| Our DFT code | r2scan | 500 | Sn4Ge4Si12O36 | 14.158 | 8 | −69550.15373 | 4.3079 7.6118 |  |  |
| VASP | r2scan+rvv10 | 420 | Ge2 | 22.843 | 47 | −27.57068 |  | −0.285 | 0.0000 |
| VASP | r2scan+rvv10 | 420 | Si2 | 20.168 | 22 | −17.40455 |  | −0.678 | 0.0000 |
| VASP | r2scan+rvv10 | 420 | Sn2 | 35.394 | 35 | −48.67531 |  | −0.594 | 0.0000 |
| Our DFT code | r2scan+rvv10 (spin) | 500 | Ge2O4 | 9.317 | 39 | −10877.32018 | 9.8027 12.4092 | −1.655 | 0.1801 |
| Our DFT code | r2scan+rvv10 | 500 | Ge2O4 | 9.245 | 30 | −10877.33704 | 10.0157 12.5849 | −0.082 | 0.0142 |
| Our DFT code | r2scan+rvv10 | 500 | Ge2O4 | 9.245 | 125 | −10877.33739 | 10.0155 12.5849 | −0.072 | 0.0141 |
| Our DFT code | r2scan+rvv10 (spin) | 500 | Si3O6 | 12.652 | 19 | −5337.09264 | 2.0017 8.5000 | −0.926 | 0.0252 |
| Our DFT code | r2scan+rvv10 | 500 | Si3O6 | 12.435 | 13 | −5337.10294 | 2.1479 8.7227 | −0.182 | 0.0295 |
| Our DFT code | r2scan+rvv10 | 500 | Si3O6 | 12.435 | 55 | −5337.10295 | 2.1681 8.7227 | −0.182 | 0.0295 |
| Our DFT code | r2scan+rvv10 (spin) | 500 | Sn2O4 | 12.091 | 24 | −14347.62643 | 8.8594 10.6065 | −1.391 | 0.0435 |
| Our DFT code | r2scan+rvv10 | 500 | Sn2O4 | 11.988 | 15 | −14347.62796 | 8.9892 10.8200 | 0.239 | 0.0072 |
| Our DFT code | r2scan+rvv10 | 500 | Sn2O4 | 11.988 | 64 | −14347.62941 | 8.9886 10.8198 | 0.264 | 0.0081 |
